# Searches of neighbouring compositions: K2Na2Ca10Ag3HgCl28

DFT here is VASP in r²SCAN+rVV10. “The potential” is a learned interatomic potential.

KNaCa5AgHgCl14, as DFT relaxed it:
P1; a 10.523, b 11.908, c 12.080, α 64.0, β 67.3, γ 66.7
K 0.345 0.453 0.052
K 0.932 0.982 0.926
Na 0.932 0.662 0.174
Na 0.366 0.802 0.808
Ca 0.066 0.707 0.719
Ca 0.513 0.576 0.564
Ca 0.655 0.606 0.098
Ca 0.225 0.725 0.278
Ca 0.776 0.392 0.877
Ca 0.058 0.200 0.175
Ca 0.486 0.056 0.060
Ca 0.366 0.050 0.478
Ca 0.233 0.246 0.766
Ca 0.794 0.873 0.394
Ag 0.630 0.313 0.369
Ag 0.607 0.097 0.630
Hg 0.016 0.363 0.454
Hg 0.931 0.156 0.570
Cl 0.702 0.825 0.069
Cl 0.997 0.404 0.670
Cl 0.396 0.707 0.047
Cl 0.994 0.196 0.979
Cl 0.666 0.206 0.909
Cl 0.150 0.522 0.294
Cl 0.885 0.439 0.204
Cl 0.628 0.376 0.127
Cl 0.481 0.593 0.340
Cl 0.836 0.604 0.867
Cl 0.272 0.280 0.973
Cl 0.120 0.699 0.924
Cl 0.545 0.561 0.783
Cl 0.271 0.495 0.678
Cl 0.636 0.322 0.588
Cl 0.995 0.861 0.178
Cl 0.378 0.262 0.503
Cl 0.022 0.745 0.497
Cl 0.763 0.641 0.426
Cl 0.190 0.048 0.718
Cl 0.866 0.950 0.709
Cl 0.581 0.900 0.602
Cl 0.443 0.030 0.861
Cl 0.850 0.097 0.370
Cl 0.304 0.813 0.566
Cl 0.242 0.209 0.283
Cl 0.585 0.016 0.269
Cl 0.259 0.959 0.214
K has 7 Cl at 2.96–3.24 Å; Na has 6 Cl at 2.70–3.17 Å; Ca has 6 or 7 Cl at 2.67–2.90 Å; Ag has 5 or 6 Cl at 2.61–3.14 Å; Hg has 2 Cl at 2.47–2.93 Å.

The relaxation of KNaCa5AgHgCl14 on the coarser k-mesh, printed by the script:
step   energy/eV  volume/Å³  force/(eV/Å)  pressure/GPa  cycles
   1  -540.58381   1213.077        0.2494          0.11      11
   2  -540.55654   1188.976        0.2479         0.694      15
   3  -540.61269   1210.432        0.0995         0.071      13
   4  -540.61588   1207.708        0.0211         0.046      12

VASP's OSZICAR for KNaCa5AgHgCl14, on the final 3×3×2 k-mesh:
       N       E                     dE             d eps       ncg     rms          rms(c)
DAV:   1    -0.540616278406E+03   -0.54062E+03   -0.10347E+01  6872   0.118E+01    0.498E+00
DAV:   2    -0.540632041611E+03   -0.15763E-01   -0.77408E-01  9176   0.427E+00    0.326E+00
DAV:   3    -0.540619668021E+03    0.12374E-01   -0.65316E-02  8872   0.125E+00    0.194E+00
DAV:   4    -0.540616404269E+03    0.32638E-02   -0.22012E-02  8840   0.536E-01    0.617E-01
DAV:   5    -0.540616249884E+03    0.15439E-03   -0.61520E-03  8872   0.268E-01    0.208E-01
DAV:   6    -0.540616110883E+03    0.13900E-03   -0.58079E-04  7944   0.127E-01    0.147E-01
DAV:   7    -0.540616019605E+03    0.91279E-04   -0.36751E-04  7104   0.580E-02    0.408E-02
DAV:   8    -0.540615993639E+03    0.25966E-04   -0.18933E-05  4248   0.332E-02    0.263E-02
DAV:   9    -0.540615974208E+03    0.19430E-04   -0.99630E-05  5944   0.347E-02    0.108E-02
DAV:  10    -0.540615980186E+03   -0.59783E-05   -0.62847E-05  5752   0.233E-02
   1 F= -.54061598E+03 E0= -.54061598E+03  d E =-.721572E-28

AgCl, as DFT relaxed it:
Fm-3m; a 5.501, b 5.501, c 5.501, α 90.0, β 90.0, γ 90.0
Ag 4a 0.000 0.000 0.000
Cl 4b 0.500 0.000 0.000
Ag has 6 Cl at 2.75 Å.

The relaxation of AgCl on the coarser k-mesh, printed by the script:
step  energy/eV  volume/Å³  force/(eV/Å)  pressure/GPa  cycles
   1  -25.82283     42.888             0        -1.427       8
   2  -25.82828     42.036             0        -0.418      12
   3   -25.8289     41.613             0         0.152      11

VASP's OSZICAR for AgCl, on the final 7×7×7 k-mesh:
       N       E                     dE             d eps       ncg     rms          rms(c)
DAV:   1    -0.258388768787E+02   -0.25839E+02   -0.69300E-01  1616   0.733E+00    0.960E-01
DAV:   2    -0.258319063054E+02    0.69706E-02   -0.34863E-02  1920   0.233E+00    0.648E-01
DAV:   3    -0.258307512087E+02    0.11551E-02   -0.31037E-03  1952   0.574E-01    0.261E-01
DAV:   4    -0.258305816502E+02    0.16956E-03   -0.91030E-04  1888   0.461E-01    0.364E-02
DAV:   5    -0.258305671377E+02    0.14513E-04   -0.91338E-05  1968   0.148E-01    0.170E-02
DAV:   6    -0.258305713266E+02   -0.41889E-05   -0.65611E-06  1952   0.157E-02    0.820E-03
DAV:   7    -0.258305730485E+02   -0.17219E-05   -0.80796E-07  1744   0.570E-03    0.143E-03
DAV:   8    -0.258305730592E+02   -0.10723E-07   -0.10670E-07  1184   0.411E-03
   1 F= -.25830573E+02 E0= -.25830573E+02  d E =-.128931E-15

CaCl2, as DFT relaxed it:
Pnnm; a 6.161, b 6.456, c 4.121, α 90.0, β 90.0, γ 90.0
Ca 2a 0.500 0.500 0.500
Cl 4g 0.763 0.160 0.500
Ca has 6 Cl at 2.73 Å.

The relaxation of CaCl2 on the coarser k-mesh, printed by the script:
step  energy/eV  volume/Å³  force/(eV/Å)  pressure/GPa  cycles
   1  -63.01121    170.671         0.012        -0.782       7
   2  -63.02443    167.278        0.0169        -0.189      11
   3  -63.03376    164.057        0.0094         0.109      13
   4  -63.03354    163.369        0.0128         0.035      13
   5  -63.03417     163.93         0.003         0.063      11

VASP's OSZICAR for CaCl2, on the final 6×4×4 k-mesh:
       N       E                     dE             d eps       ncg     rms          rms(c)
DAV:   1    -0.630668397436E+02   -0.63067E+02   -0.16824E+00  3200   0.729E+00    0.218E+00
DAV:   2    -0.630387313051E+02    0.28108E-01   -0.82906E-02  4664   0.275E+00    0.175E+00
DAV:   3    -0.630351208942E+02    0.36104E-02   -0.39274E-02  4520   0.748E-01    0.305E-01
DAV:   4    -0.630346418425E+02    0.47905E-03   -0.43677E-03  4488   0.395E-01    0.359E-01
DAV:   5    -0.630346811874E+02   -0.39345E-04   -0.29889E-04  4872   0.105E-01    0.239E-01
DAV:   6    -0.630346285138E+02    0.52674E-04   -0.25118E-04  4088   0.663E-02    0.275E-02
DAV:   7    -0.630346291738E+02   -0.66007E-06   -0.11688E-05  3464   0.208E-02
   1 F= -.63034629E+02 E0= -.63034629E+02  d E =-.246744E-30

The lowest states of the two searches for KNaCa6Ag2HgCl17, in the potential:
group  atoms  Å³/atom  meV/atom
P1        56    25.61       0.0
P1        56    25.76       1.9
P1        56    25.64       2.2
P1        56    25.57       2.6
P1        56    25.61       2.7
P1        56    25.74       2.9
P1        56    27.32       5.2
P1        56    26.96       5.6
P1        56    26.89       6.5
P1        56    25.70       6.8
P1        56    26.96       7.0
P1        56    25.85       7.1

The lowest of them:
P1; a 8.421, b 8.552, c 23.035, α 84.4, β 81.4, γ 61.0
K 0.360 0.914 0.740
K 0.638 0.909 0.236
Na 0.597 0.406 0.698
Na 0.727 0.991 0.915
Ca 0.895 0.927 0.428
Ca 0.167 0.259 0.422
Ca 0.507 0.544 0.442
Ca 0.267 0.583 0.916
Ca 0.129 0.119 0.919
Ca 0.738 0.564 0.864
Ca 0.123 0.911 0.587
Ca 0.425 0.226 0.568
Ca 0.805 0.623 0.564
Ca 0.908 0.653 0.063
Ca 0.748 0.188 0.065
Ca 0.303 0.808 0.067
Ag 0.300 0.204 0.120
Ag 0.100 0.052 0.271
Ag 0.925 0.891 0.749
Ag 0.097 0.448 0.706
Hg 0.350 0.606 0.276
Hg 0.156 0.526 0.225
Cl 0.273 0.184 0.307
Cl 0.559 0.650 0.323
Cl 0.882 0.946 0.310
Cl 0.503 0.518 0.814
Cl 0.668 0.880 0.813
Cl 0.083 0.896 0.849
Cl 0.946 0.133 0.680
Cl 0.231 0.682 0.687
Cl 0.430 0.212 0.684
Cl 0.328 0.905 0.176
Cl 0.957 0.463 0.178
Cl 0.530 0.255 0.167
Cl 0.854 0.269 0.405
Cl 0.375 0.232 0.914
Cl 0.447 0.894 0.591
Cl 0.651 0.543 0.080
Cl 0.016 0.892 0.993
Cl 0.164 0.584 0.552
Cl 0.802 0.971 0.550
Cl 0.078 0.263 0.542
Cl 0.603 0.442 0.555
Cl 0.290 0.493 0.042
Cl 0.094 0.183 0.045
Cl 0.596 0.972 0.044
Cl 0.231 0.902 0.457
Cl 0.505 0.190 0.449
Cl 0.745 0.695 0.450
Cl 0.057 0.316 0.815
Cl 0.745 0.299 0.944
Cl 0.931 0.595 0.944
Cl 0.775 0.614 0.682
Cl 0.961 0.868 0.135
Cl 0.189 0.577 0.399
Cl 0.437 0.780 0.943
K has 6 or 9 Cl at 3.00–3.56 Å; Na has 5 or 7 Cl at 2.67–3.03 Å; Ca has 6 or 7 Cl at 2.64–3.03 Å; Ag has 3 to 6 Cl at 2.44–2.89 Å; Hg has 1 Cl at 2.39–2.41 Å.

The lowest states of the two searches for KNaCa5AgHgCl14, in the potential:
group  atoms  Å³/atom  meV/atom
P1        46    26.37       0.0
P1        46    26.46       1.2
P1        46    26.95       2.0
P1        46    26.97       2.1
P1        46    27.04       2.5
P1        46    27.05       2.6
P1        46    26.78       8.2
P1        46    26.91       8.5
P1        46    26.77       9.0
P1        46    26.83       9.0
P1        46    26.89       9.1
P1        46    26.68      10.7

The lowest of them:
P1; a 10.549, b 11.892, c 12.095, α 64.1, β 67.5, γ 66.9
K 0.343 0.454 0.053
K 0.935 0.982 0.926
Na 0.932 0.662 0.173
Na 0.367 0.801 0.809
Ca 0.068 0.707 0.718
Ca 0.515 0.572 0.564
Ca 0.655 0.608 0.096
Ca 0.225 0.727 0.278
Ca 0.777 0.392 0.876
Ca 0.058 0.201 0.176
Ca 0.488 0.055 0.060
Ca 0.365 0.048 0.478
Ca 0.233 0.245 0.766
Ca 0.794 0.875 0.394
Ag 0.624 0.309 0.365
Ag 0.609 0.087 0.644
Hg 0.015 0.368 0.456
Hg 0.928 0.164 0.570
Cl 0.703 0.826 0.067
Cl 0.998 0.406 0.670
Cl 0.395 0.706 0.048
Cl 0.994 0.198 0.978
Cl 0.670 0.204 0.907
Cl 0.148 0.523 0.296
Cl 0.885 0.441 0.200
Cl 0.627 0.379 0.122
Cl 0.481 0.594 0.338
Cl 0.834 0.607 0.865
Cl 0.274 0.279 0.976
Cl 0.120 0.700 0.923
Cl 0.546 0.559 0.783
Cl 0.272 0.493 0.680
Cl 0.636 0.317 0.582
Cl 0.994 0.861 0.179
Cl 0.379 0.258 0.506
Cl 0.022 0.747 0.496
Cl 0.761 0.642 0.426
Cl 0.190 0.047 0.718
Cl 0.874 0.956 0.703
Cl 0.581 0.901 0.601
Cl 0.437 0.028 0.866
Cl 0.849 0.099 0.369
Cl 0.308 0.809 0.567
Cl 0.237 0.209 0.287
Cl 0.582 0.017 0.270
Cl 0.260 0.960 0.215
K has 7 Cl at 2.96–3.27 Å; Na has 6 Cl at 2.70–3.18 Å; Ca has 6 or 7 Cl at 2.67–2.94 Å; Ag has 5 Cl at 2.56–3.04 Å; Hg has 2 Cl at 2.44–2.88 Å.

The lowest states of the two searches for KNaCa7Ag2HgCl19, in the potential:
group  atoms  Å³/atom  meV/atom
P1        62    25.82       0.0
P1        62    26.12       0.0
P1        62    25.79       0.2
P1        62    25.91       0.8
P1        62    26.73       1.3
P1        62    25.80       1.5
P1        62    26.83      11.5
P1        62    26.60      12.0
P1        62    25.89      12.1
P1        62    26.57      13.8
P1        62    26.76      14.3
P1        62    26.68      14.7

The lowest of them:
P1; a 9.942, b 10.193, c 15.851, α 87.5, β 86.9, γ 87.3
K 0.005 0.977 0.160
K 0.748 0.237 0.654
Na 0.483 0.450 0.813
Na 0.983 0.970 0.808
Ca 0.991 0.444 0.171
Ca 0.491 0.924 0.169
Ca 0.963 0.437 0.804
Ca 0.272 0.748 0.999
Ca 0.751 0.263 0.003
Ca 0.787 0.763 0.996
Ca 0.272 0.256 0.002
Ca 0.297 0.235 0.672
Ca 0.790 0.751 0.670
Ca 0.287 0.737 0.685
Ca 0.248 0.235 0.332
Ca 0.798 0.737 0.363
Ca 0.241 0.668 0.334
Ca 0.446 0.971 0.503
Ag 0.492 0.953 0.830
Ag 0.032 0.936 0.504
Ag 0.516 0.510 0.166
Ag 0.127 0.502 0.538
Hg 0.697 0.169 0.332
Hg 0.638 0.378 0.411
Cl 0.278 0.767 0.507
Cl 0.936 0.675 0.530
Cl 0.712 0.937 0.462
Cl 0.202 0.128 0.499
Cl 0.010 0.229 0.056
Cl 0.030 0.867 0.968
Cl 0.165 0.514 0.030
Cl 0.839 0.510 0.953
Cl 0.506 0.374 0.980
Cl 0.532 0.710 0.055
Cl 0.352 0.000 0.974
Cl 0.690 0.010 0.045
Cl 0.634 0.580 0.478
Cl 0.983 0.536 0.335
Cl 0.002 0.217 0.279
Cl 0.040 0.867 0.347
Cl 0.510 0.191 0.773
Cl 0.229 0.990 0.724
Cl 0.509 0.206 0.552
Cl 0.531 0.841 0.648
Cl 0.342 0.159 0.160
Cl 0.865 0.694 0.157
Cl 0.273 0.460 0.223
Cl 0.725 0.358 0.164
Cl 0.207 0.325 0.840
Cl 0.733 0.839 0.835
Cl 0.379 0.698 0.843
Cl 0.852 0.203 0.846
Cl 0.362 0.491 0.655
Cl 0.726 0.510 0.731
Cl 0.035 0.683 0.750
Cl 0.037 0.334 0.651
Cl 0.250 0.799 0.170
Cl 0.731 0.974 0.250
Cl 0.528 0.699 0.286
Cl 0.408 0.010 0.336
Cl 0.311 0.441 0.428
Cl 0.902 0.983 0.645
K has 6 or 7 Cl at 2.96–3.28 Å; Na has 6 Cl at 2.73–3.12 Å; Ca has 6 or 7 Cl at 2.64–3.21 Å; Ag has 3 to 5 Cl at 2.53–2.93 Å; Hg has 1 Cl at 2.36–2.42 Å.

The lowest states of the two searches for KNa2Ca6Ag2HgCl18, in the potential:
group  atoms  Å³/atom  meV/atom
P1        60    25.70       0.0
P1        60    25.65       0.3
P1        60    25.67       0.5
P1        60    25.69       0.7
P1        60    25.66       1.7
P1        60    25.95       1.7
P1        60    25.87       1.9
P1        60    25.86       2.1
P1        60    25.86       2.3
P1        60    25.75       2.5
P1        60    26.04       2.5
P1        60    25.77       2.9

The lowest of them:
P1; a 10.034, b 12.428, c 14.299, α 71.6, β 88.1, γ 66.5
K 0.876 0.685 0.062
K 0.201 0.033 0.724
Na 0.051 0.383 0.382
Na 0.974 0.637 0.591
Na 0.481 0.643 0.600
Na 0.741 0.004 0.710
Ca 0.846 0.330 0.173
Ca 0.362 0.328 0.181
Ca 0.001 0.998 0.996
Ca 0.511 0.005 0.997
Ca 0.191 0.677 0.835
Ca 0.685 0.670 0.830
Ca 0.346 0.336 0.661
Ca 0.830 0.339 0.658
Ca 0.518 0.003 0.500
Ca 0.021 0.008 0.490
Ca 0.663 0.672 0.331
Ca 0.171 0.680 0.328
Ag 0.561 0.339 0.397
Ag 0.410 0.680 0.068
Ag 0.307 0.966 0.267
Ag 0.793 0.977 0.263
Hg 0.279 0.346 0.924
Hg 0.058 0.295 0.945
Cl 0.658 0.220 0.221
Cl 0.067 0.409 0.155
Cl 0.344 0.232 0.375
Cl 0.932 0.652 0.276
Cl 0.390 0.461 0.985
Cl 0.774 0.960 0.084
Cl 0.866 0.234 0.014
Cl 0.183 0.484 0.486
Cl 0.385 0.130 0.126
Cl 0.363 0.521 0.237
Cl 0.751 0.441 0.313
Cl 0.502 0.217 0.848
Cl 0.970 0.606 0.871
Cl 0.397 0.762 0.814
Cl 0.679 0.548 0.029
Cl 0.244 0.031 0.937
Cl 0.713 0.799 0.641
Cl 0.087 0.331 0.719
Cl 0.782 0.564 0.520
Cl 0.537 0.789 0.141
Cl 0.686 0.485 0.768
Cl 0.660 0.875 0.881
Cl 0.135 0.761 0.993
Cl 0.265 0.556 0.700
Cl 0.315 0.908 0.540
Cl 0.725 0.098 0.489
Cl 0.024 0.879 0.685
Cl 0.572 0.374 0.573
Cl 0.055 0.125 0.304
Cl 0.401 0.701 0.399
Cl 0.136 0.894 0.183
Cl 0.883 0.114 0.802
Cl 0.985 0.834 0.423
Cl 0.993 0.213 0.538
Cl 0.445 0.108 0.646
Cl 0.585 0.905 0.349
K has 8 Cl at 3.00–3.41 Å; Na has 5 or 6 Cl at 2.71–3.25 Å; Ca has 6 Cl at 2.64–2.86 Å; Ag has 4 or 5 Cl at 2.63–3.05 Å; Hg has 1 or 2 Cl at 2.42–2.61 Å.

The lowest states of the two searches for K2NaCa6Ag2HgCl18, in the potential:
group  atoms  Å³/atom  meV/atom
P1        60    25.22       0.0
P1        60    25.30       0.4
P1        60    25.20       0.5
P1        60    25.47       1.0
P1        60    25.43       1.5
P1        60    25.47       2.1
P1        60    25.57       2.4
P1        60    25.16       2.7
P1        60    25.26       2.7
P1        60    25.36       2.9
P1        60    25.38       3.0
P1        60    25.47       3.6

The lowest of them:
P1; a 8.583, b 11.256, c 16.178, α 93.8, β 95.0, γ 102.6
K 0.613 0.711 0.708
K 0.942 0.044 0.711
K 0.946 0.562 0.800
K 0.270 0.375 0.721
Na 0.302 0.881 0.770
Na 0.005 0.883 0.264
Ca 0.894 0.645 0.042
Ca 0.722 0.964 0.963
Ca 0.480 0.722 0.446
Ca 0.335 0.060 0.541
Ca 0.223 0.980 0.039
Ca 0.051 0.293 0.966
Ca 0.805 0.042 0.447
Ca 0.664 0.388 0.542
Ca 0.553 0.311 0.039
Ca 0.395 0.628 0.963
Ca 0.136 0.394 0.479
Ca 0.001 0.727 0.536
Ag 0.525 0.851 0.220
Ag 0.636 0.202 0.764
Ag 0.464 0.164 0.297
Ag 0.706 0.551 0.273
Hg 0.154 0.466 0.234
Hg 0.946 0.269 0.235
Cl 0.475 0.969 0.410
Cl 0.330 0.825 0.585
Cl 0.590 0.559 0.089
Cl 0.023 0.048 0.913
Cl 0.458 0.087 0.944
Cl 0.157 0.519 0.060
Cl 0.743 0.855 0.553
Cl 0.071 0.930 0.440
Cl 0.322 0.108 0.710
Cl 0.408 0.610 0.274
Cl 0.636 0.966 0.794
Cl 0.970 0.645 0.212
Cl 0.825 0.291 0.418
Cl 0.660 0.154 0.585
Cl 0.921 0.891 0.091
Cl 0.353 0.381 0.912
Cl 0.794 0.424 0.948
Cl 0.491 0.851 0.060
Cl 0.077 0.186 0.560
Cl 0.379 0.264 0.435
Cl 0.628 0.423 0.708
Cl 0.718 0.811 0.336
Cl 0.955 0.289 0.798
Cl 0.297 0.974 0.210
Cl 0.145 0.613 0.416
Cl 0.987 0.495 0.600
Cl 0.252 0.224 0.092
Cl 0.700 0.716 0.911
Cl 0.130 0.756 0.946
Cl 0.815 0.186 0.062
Cl 0.417 0.530 0.558
Cl 0.725 0.577 0.443
Cl 0.991 0.786 0.703
Cl 0.827 0.066 0.271
Cl 0.315 0.640 0.796
Cl 0.629 0.321 0.215
K has 8 Cl at 2.99–3.54 Å; Na has 5 or 6 Cl at 2.69–3.05 Å; Ca has 6 to 8 Cl at 2.72–2.98 Å; Ag has 4 to 6 Cl at 2.52–3.08 Å; Hg has 2 Cl at 2.42–2.90 Å.

The lowest states of the two searches for KNaCa5Ag2HgCl15, in the potential:
group  atoms  Å³/atom  meV/atom
P1        50    25.97       0.0
P1        50    26.07       0.1
P1        50    26.55       0.2
P1        50    25.80       0.6
P1        50    25.84       0.6
P1        50    26.62       0.7
P1        50    26.00       0.7
P1        50    26.63       0.9
P1        50    26.52       0.9
P1        50    26.62       1.0
P1        50    26.85       1.0
P1        50    26.04       1.2

The lowest of them:
P1; a 11.127, b 11.257, c 11.408, α 106.6, β 96.9, γ 104.3
K 0.766 0.883 0.711
K 0.277 0.946 0.898
Na 0.910 0.291 0.899
Na 0.692 0.386 0.694
Ca 0.498 0.352 0.091
Ca 0.711 0.053 0.088
Ca 0.699 0.756 0.286
Ca 0.891 0.457 0.302
Ca 0.331 0.082 0.298
Ca 0.889 0.156 0.489
Ca 0.107 0.857 0.455
Ca 0.070 0.549 0.713
Ca 0.296 0.250 0.692
Ca 0.489 0.645 0.893
Ag 0.109 0.186 0.098
Ag 0.118 0.693 0.102
Ag 0.507 0.015 0.567
Ag 0.922 0.775 0.950
Hg 0.282 0.550 0.333
Hg 0.463 0.580 0.507
Cl 0.898 0.072 0.953
Cl 0.737 0.307 0.067
Cl 0.322 0.297 0.245
Cl 0.935 0.221 0.275
Cl 0.487 0.108 0.130
Cl 0.269 0.227 0.925
Cl 0.095 0.469 0.158
Cl 0.927 0.690 0.242
Cl 0.577 0.816 0.477
Cl 0.098 0.623 0.491
Cl 0.664 0.514 0.324
Cl 0.471 0.601 0.126
Cl 0.292 0.841 0.322
Cl 0.146 0.111 0.445
Cl 0.742 0.153 0.675
Cl 0.300 0.994 0.655
Cl 0.893 0.914 0.499
Cl 0.678 0.003 0.308
Cl 0.471 0.231 0.527
Cl 0.305 0.494 0.675
Cl 0.911 0.523 0.879
Cl 0.530 0.400 0.861
Cl 0.059 0.290 0.713
Cl 0.852 0.400 0.529
Cl 0.626 0.605 0.685
Cl 0.542 0.888 0.865
Cl 0.125 0.946 0.111
Cl 0.731 0.790 0.050
Cl 0.253 0.683 0.931
Cl 0.005 0.778 0.751
K has 7 Cl at 2.91–3.26 Å; Na has 6 Cl at 2.68–3.18 Å; Ca has 6 or 7 Cl at 2.68–3.10 Å; Ag has 4 to 6 Cl at 2.50–3.01 Å; Hg has 2 Cl at 2.45–2.91 Å.
